# Inelastic neutron scattering: Cs8Sr2Mn2HgPb3Br24, polymorph S754

The nominal charges in Cs8Sr2Mn2HgPb3Br24 are Cs +1, Sr +2, Mn +2, Hg +2, Pb +2 and Br -1.

Inelastic neutron scattering of polymorph S754: peaks of a powder's coherent one-phonon spectrum at 20 K, from the learned potential's phonons, averaged over Q from 2 to 10 1/Å
A peak is a bin, 0.34 meV wide, that stands over three combined standard errors above the dip between it and any higher one. The search starts after the first bin that lies wholly above 0.1 THz, and at most the ten highest are listed.
| Energy (meV) | THz | S (fm² per meV and atom) | Standard error of S over ten batches of directions |
| --- | --- | --- | --- |
| 1.6 | 0.38 | 0.8066 | ±0.0283 |
| 10.5 | 2.54 | 0.2100 | ±0.0040 |
| 12.6 | 3.04 | 0.0898 | ±0.0017 |
| 13.3 | 3.21 | 0.0845 | ±0.0022 |
| 14.3 | 3.46 | 0.0969 | ±0.0018 |
| 15.7 | 3.80 | 0.0490 | ±0.0012 |
| 18.8 | 4.55 | 0.0447 | ±0.0010 |
| 21.2 | 5.13 | 0.0417 | ±0.0009 |
| 23.3 | 5.63 | 0.0390 | ±0.0015 |
| 26.4 | 6.38 | 0.0432 | ±0.0015 |

Limits and warnings
The bars cover the sampling alone. Incoherent scattering, absorption, scattering by several phonons and the modes' widths are left out, as is which Q and E an instrument can reach.
For these phonons DFT's structure of S754 was relaxed afresh in the learned potential, which changed it by −2.4% in volume and up to 1.49 Å in an atom's place. The phonons are those of the result, which can differ from the search's structure too.
In the learned potential S754 doesn't keep DFT's structure (Cm). Relaxed and then shaken, it falls by a further 8.0 meV per atom to a distorted one (P1), and its phonons are those of that structure.
With the force constants interpolated between the supercell's own wave vectors, S754 has imaginary modes down to 0.24i THz, which are left out of any sum that meets them. At q = (3/4, 0, −1/4) in the conventional cell's reciprocal axes, interpolation gives 0.24i THz, and a supercell that holds that wave vector gives 0.34 THz. So that mode is an artefact of the interpolation.
In S754 52% of the rms force at 300 K isn't harmonic, so its values at that temperature and above are rough.
No separate long-range electric term is added to the phonons, so the splitting of longitudinal from transverse optical modes is missing at Γ and rough near it.
Neutrons are strongly absorbed by natural Hg, and that absorption is left out.
The potential has no spins, and magnetic scattering is left out.

Wall time and hardware
The phonons, the pair distributions and the neutron spectra together, in the learned potential, for S754 (40 atoms in the cell): 16 s on one H100 and 20 CPU cores, both shared with up to five other calculations.
